# A search for the first reaction for S1: Cr2Se2O7

Its self-consistent runs, the preliminary ones and those for corrections included. Energies and band edges depend on the cutoff and k-points, and different programs and functionals share no zero
| Program | Functional | Cutoff (eV) | Cell | Å³/atom | k-points | Energy (eV) | Pressure (GPa) | Largest force (eV/Å) |
| --- | --- | --- | --- | --- | --- | --- | --- | --- |
| VASP | r2scan+rvv10 (spin) | 500 | Cr4O6 | 9.773 | 13 | −125.14555 |  | 0.0436 |
| VASP | r2scan+rvv10 (spin) | 600 | Cr4O6 | 9.686 | 10 | −125.20748 | 0.102 | 0.0005 |
| VASP | r2scan+rvv10 | 500 | Cr4O6 | 9.686 | 13 | −117.00098 |  | 1.2994 |
| VASP | r2scan+rvv10 (spin) | 500 | Cr4O6 | 9.686 | 13 | −125.14691 |  | 0.0029 |
| VASP | r2scan+rvv10 (spin) | 500 | Cr4O6 | 9.686 | 13 | −125.13954 |  | 0.4577 |
| VASP | r2scan+rvv10 (spin) | 500 | Cr4O6 | 9.686 | 13 | −125.25606 |  | 0.2017 |
| VASP | r2scan+rvv10 (spin) | 500 | Cr4O6 | 9.686 | 13 | −125.39213 |  | 0.3998 |
| VASP | r2scan+rvv10 (spin) | 500 | Cr8O12 | 9.686 | 16 | −250.62409 |  | 0.5019 |
| VASP | r2scan+rvv10 (spin) | 600 | Cr4O6 | 9.569 | 10 | −125.51719 | 0.011 | 0.0075 |
| VASP | r2scan+rvv10 (spin) | 600 | Cr8O12 | 9.587 | 8 | −250.88161 | 0.012 | 0.0080 |
| VASP | r2scan+rvv10 (spin) | 500 | Cr4Se6O18 | 14.634 | 6 | −293.92446 |  | 0.1885 |
| VASP | r2scan+rvv10 (spin) | 600 | Cr4Se6O18 | 13.552 | 4 | −294.27061 | 0.061 | 0.0071 |
| VASP | r2scan+rvv10 | 500 | Cr4Se6O18 | 13.552 | 6 | −284.11937 |  | 0.8882 |
| VASP | r2scan+rvv10 (spin) | 500 | Cr4Se6O18 | 13.552 | 6 | −294.22178 |  | 0.0222 |
| VASP | r2scan+rvv10 (spin) | 500 | Cr4Se6O18 | 13.552 | 6 | −294.27627 |  | 0.1944 |
| VASP | r2scan+rvv10 (spin) | 500 | Cr4Se6O18 | 13.552 | 6 | −294.22489 |  | 0.0254 |
| VASP | r2scan+rvv10 (spin) | 500 | Cr4Se6O18 | 13.552 | 6 | −294.30361 |  | 0.1927 |
| VASP | r2scan+rvv10 (spin) | 600 | Cr4Se6O18 | 13.552 | 12 | −294.35351 | −0.113 | 0.1761 |
| VASP | r2scan+rvv10 (spin) | 500 | Se2Au2 | 25.000 | 18 | −127.51161 |  | 0.1223 |
| VASP | r2scan+rvv10 | 600 | Se2Au2 | 23.592 | 18 | −127.54773 | −0.007 | 0.0010 |
| VASP | r2scan+rvv10 | 600 | Se2Au2 | 23.592 | 73 | −127.54801 | 0.016 | 0.0161 |
| VASP | r2scan+rvv10 | 600 | Se2Au2 | 23.592 | 69 | −127.54948 | 0.012 | 0.0139 |
| VASP | r2scan+rvv10 (spin) | 500 | Cr2O4 | 9.446 | 15 | −69.44684 |  | 0.5802 |
| VASP | r2scan+rvv10 (spin) | 600 | Cr2O4 | 9.347 | 24 | −69.55404 | 0.159 | 0.0104 |
| VASP | r2scan+rvv10 | 500 | Cr2O4 | 9.347 | 36 | −67.06453 |  | 0.4733 |
| VASP | r2scan+rvv10 (spin) | 500 | Cr2O4 | 9.347 | 36 | −69.50842 |  | 0.0402 |
| VASP | r2scan+rvv10 (spin) | 500 | Cr2O4 | 9.347 | 36 | −69.07031 |  | 0.0189 |
| VASP | r2scan+rvv10 (spin) | 500 | Cr4O8 | 9.347 | 27 | −138.33828 |  | 0.5509 |
| VASP | r2scan+rvv10 (spin) | 500 | Cr2O4 | 9.347 | 36 | −69.50250 |  | 0.0164 |
| VASP | r2scan+rvv10 (spin) | 500 | Cr4O8 | 9.347 | 28 | −138.38355 |  | 0.1858 |
| VASP | r2scan+rvv10 (spin) | 500 | Cr4O8 | 9.347 | 20 | −138.32255 |  | 0.5496 |
| VASP | r2scan+rvv10 (spin) | 500 | Cr2O4 | 10.667 | 33 | −68.79815 |  | 0.2760 |
| VASP | r2scan+rvv10 (spin) | 500 | Cr2O4 | 10.667 | 33 | −68.33418 |  | 0.6252 |
| VASP | r2scan+rvv10 (spin) | 500 | Cr4O8 | 10.667 | 18 | −136.88034 |  | 0.5672 |
| VASP | r2scan+rvv10 (spin) | 600 | Cr4O8 | 9.329 | 15 | −138.52762 | 0.013 | 0.0085 |
| VASP | r2scan+rvv10 (spin) | 600 | Cr2O4 | 9.347 | 90 | −69.55144 | 0.165 | 0.0389 |
| VASP | r2scan+rvv10 (spin) | 600 | Cr4O8 | 9.329 | 50 | −138.52613 | 0.019 | 0.0126 |
| VASP | r2scan+rvv10 (spin) | 500 | Cr2Au2O4 | 12.043 | 14 | −167.87138 |  | 0.0947 |
| VASP | r2scan+rvv10 (spin) | 600 | Cr2Au2O4 | 11.901 | 12 | −167.92656 | 0.067 | 0.0153 |
| VASP | r2scan+rvv10 | 500 | Cr2Au2O4 | 11.901 | 14 | −163.09373 |  | 0.1361 |
| VASP | r2scan+rvv10 (spin) | 500 | Cr2Au2O4 | 11.901 | 14 | −167.87938 |  | 0.0014 |
| VASP | r2scan+rvv10 (spin) | 500 | Cr2Au2O4 | 11.901 | 14 | −167.89107 |  | 0.0327 |
| VASP | r2scan+rvv10 (spin) | 500 | Cr4Au4O8 | 11.901 | 16 | −335.76278 |  | 0.1187 |
| VASP | r2scan+rvv10 (spin) | 500 | Cr4Au4O8 | 11.901 | 16 | −335.76049 |  | 0.1161 |
| VASP | r2scan+rvv10 (spin) | 600 | Cr4Au4O8 | 11.843 | 8 | −335.86385 | 0.004 | 0.0023 |
| VASP | r2scan+rvv10 (spin) | 600 | Cr2Au2O4 | 11.901 | 28 | −167.93098 | −0.054 | 0.0276 |
| VASP | r2scan+rvv10 (spin) | 500 | Cr2O4 | 9.441 | 15 | −69.49959 |  | 0.0066 |
| VASP | r2scan+rvv10 (spin) | 600 | Cr2O4 | 9.351 | 24 | −69.55397 | 0.070 | 0.0089 |
| VASP | r2scan+rvv10 | 500 | Cr2O4 | 9.351 | 36 | −67.06225 |  | 0.4787 |
| VASP | r2scan+rvv10 (spin) | 500 | Cr2O4 | 9.351 | 36 | −69.50835 |  | 0.0331 |
| VASP | r2scan+rvv10 (spin) | 500 | Cr2O4 | 9.351 | 36 | −69.07006 |  | 0.0234 |
| VASP | r2scan+rvv10 (spin) | 500 | Cr4O8 | 9.351 | 18 | −138.33702 |  | 0.5544 |
| VASP | r2scan+rvv10 (spin) | 500 | Cr2O4 | 9.351 | 36 | −69.50260 |  | 0.0087 |
| VASP | r2scan+rvv10 (spin) | 500 | Cr4O8 | 9.351 | 28 | −138.38333 |  | 0.1787 |
| VASP | r2scan+rvv10 (spin) | 500 | Cr4O8 | 9.351 | 20 | −138.32241 |  | 0.5362 |
| VASP | r2scan+rvv10 (spin) | 500 | Cr2O4 | 10.671 | 33 | −68.79477 |  | 0.2729 |
| VASP | r2scan+rvv10 (spin) | 500 | Cr2O4 | 10.671 | 33 | −68.33126 |  | 0.6326 |
| VASP | r2scan+rvv10 (spin) | 500 | Cr4O8 | 10.671 | 18 | −136.87305 |  | 0.5642 |
| VASP | r2scan+rvv10 (spin) | 600 | Cr2O4 | 9.351 | 90 | −69.55148 | 0.059 | 0.0321 |
| VASP | r2scan+rvv10 (spin) | 500 | Cr1Au1O2 | 12.034 | 14 | −83.94384 |  | 0.0708 |
| VASP | r2scan+rvv10 (spin) | 600 | Cr1Au1O2 | 11.905 | 10 | −83.96016 | 0.030 | 0.0080 |
| VASP | r2scan+rvv10 | 500 | Cr1Au1O2 | 11.905 | 14 | −81.57632 |  | 0.0773 |
| VASP | r2scan+rvv10 (spin) | 500 | Cr1Au1O2 | 11.905 | 14 | −83.94653 |  | 0.0039 |
| VASP | r2scan+rvv10 (spin) | 500 | Cr2Au2O4 | 11.905 | 18 | −167.89888 |  | 0.1189 |
| VASP | r2scan+rvv10 (spin) | 500 | Cr2Au2O4 | 11.905 | 8 | −167.90530 |  | 0.0103 |
| VASP | r2scan+rvv10 (spin) | 500 | Cr1Au1O2 | 11.905 | 16 | −83.94544 |  | 0.0040 |
| VASP | r2scan+rvv10 (spin) | 500 | Cr2Au2O4 | 11.905 | 21 | −167.89100 |  | 0.1185 |
| VASP | r2scan+rvv10 (spin) | 500 | Cr1Au1O2 | 11.905 | 20 | −83.94366 |  | 0.0061 |
| VASP | r2scan+rvv10 (spin) | 500 | Cr4Au4O8 | 11.905 | 21 | −335.79262 |  | 0.1783 |
| VASP | r2scan+rvv10 (spin) | 500 | Cr1Au1O2 | 11.905 | 35 | −83.94422 |  | 0.0048 |
| VASP | r2scan+rvv10 (spin) | 600 | Cr4Au4O8 | 11.863 | 9 | −335.87011 | 0.026 | 0.0030 |
| VASP | r2scan+rvv10 (spin) | 500 | Cr2O4 | 9.461 | 24 | −69.47463 |  | 0.1283 |
| VASP | r2scan+rvv10 (spin) | 600 | Cr2O4 | 9.354 | 35 | −69.55399 | −0.039 | 0.0063 |
| VASP | r2scan+rvv10 | 500 | Cr2O4 | 9.354 | 54 | −67.06571 |  | 0.4992 |
| VASP | r2scan+rvv10 (spin) | 500 | Cr2O4 | 9.354 | 54 | −69.51106 |  | 0.0340 |
| VASP | r2scan+rvv10 (spin) | 500 | Cr2O4 | 9.354 | 54 | −69.06635 |  | 0.0327 |
| VASP | r2scan+rvv10 (spin) | 500 | Cr4O8 | 9.354 | 27 | −138.34040 |  | 0.5396 |
| VASP | r2scan+rvv10 (spin) | 500 | Cr2O4 | 9.354 | 54 | −69.50243 |  | 0.0241 |
| VASP | r2scan+rvv10 (spin) | 500 | Cr4O8 | 9.354 | 35 | −138.38246 |  | 0.1920 |
| VASP | r2scan+rvv10 (spin) | 500 | Cr2O4 | 9.354 | 56 | −69.50778 |  | 0.0486 |
| VASP | r2scan+rvv10 (spin) | 500 | Cr4O8 | 9.354 | 30 | −138.32632 |  | 0.5344 |
| VASP | r2scan+rvv10 (spin) | 500 | Cr2O4 | 10.674 | 48 | −68.79099 |  | 0.2787 |
| VASP | r2scan+rvv10 (spin) | 500 | Cr2O4 | 10.674 | 48 | −68.32616 |  | 0.6172 |
| VASP | r2scan+rvv10 (spin) | 500 | Cr4O8 | 10.674 | 26 | −136.86800 |  | 0.5656 |
| VASP | r2scan+rvv10 (spin) | 600 | Cr4O8 | 9.326 | 20 | −138.52359 | 0.123 | 0.0120 |
| VASP | r2scan+rvv10 (spin) | 600 | Cr2O4 | 9.354 | 144 | −69.55137 | −0.036 | 0.0465 |
| VASP | r2scan+rvv10 (spin) | 600 | Cr4O8 | 9.326 | 80 | −138.52582 | 0.092 | 0.0137 |
| VASP | r2scan+rvv10 (spin) | 500 | Cr1Au1O2 | 12.087 | 31 | −83.92815 |  | 0.1289 |
| VASP | r2scan+rvv10 (spin) | 600 | Cr1Au1O2 | 11.898 | 21 | −83.95976 | 0.092 | 0.0307 |
| VASP | r2scan+rvv10 | 500 | Cr1Au1O2 | 11.898 | 31 | −81.56082 |  | 0.1162 |
| VASP | r2scan+rvv10 (spin) | 500 | Cr1Au1O2 | 11.898 | 31 | −83.94190 |  | 0.0293 |
| VASP | r2scan+rvv10 (spin) | 500 | Cr2Au2O4 | 11.898 | 28 | −167.87752 |  | 0.0821 |
| VASP | r2scan+rvv10 (spin) | 500 | Cr1Au1O2 | 11.898 | 34 | −83.93878 |  | 0.0381 |
| VASP | r2scan+rvv10 (spin) | 500 | Cr2Au2O4 | 11.898 | 20 | −167.89830 |  | 0.0495 |
| VASP | r2scan+rvv10 (spin) | 500 | Cr1Au1O2 | 11.898 | 39 | −83.94245 |  | 0.0311 |
| VASP | r2scan+rvv10 (spin) | 500 | Cr2Au2O4 | 11.898 | 26 | −167.89283 |  | 0.1035 |
| VASP | r2scan+rvv10 (spin) | 600 | Cr2Au2O4 | 11.837 | 19 | −167.93264 | 0.013 | 0.0019 |
